# Charges and bonding: Lu3B8Sb5O24, polymorph S75

Calculated with VASP (r²SCAN+rVV10, r²SCAN and HSE06).

The nominal charges in Lu3B8Sb5O24 are Lu +3, B +3, Sb +3 and O -2.

Charges and bonding of Lu3B8Sb5O24 in polymorph S75
Structure: S75 (P1), 40 atoms
Method: Bader basins of the density in r²SCAN with rVV10, by critic2

Bader charges (e) and basin volumes (Å³), as each element's mean (± is the change with lighter settings and to HSE06, and at least 0.01)
Lu: +2.29 ± 0.03, nominal charge +3, volume 11.8
B: +2.39 ± 0.02, nominal charge +3, volume 1.6
Sb: +2.06 ± 0.04, nominal charge +3, volume 16.9, sites from +2.04 to +2.09
O: -1.51 ± 0.01, nominal charge -2, volume 14.1, sites from -1.57 to -1.46
Nominal charges are assumed with the formula, for every polymorph alike, and need not be this structure's oxidation states

Hirshfeld charges (e), as each element's mean
Lu +0.63, B +0.20, Sb +0.67, O -0.28

Least density on the line between neighbours (e/Å³), as a mean, with their mean distance and the ELF there
B–O: 1.41 at 1.38 Å, ELF 0.75
Sb–O: 0.65 at 2.11 Å, ELF 0.33
Lu–O: 0.39 at 2.30 Å, ELF 0.13
Only the outer shell of B counts in this ELF, which raises it beside that element even where a bond is ionic. A high value there doesn't show covalent bonding.

Range of the smooth density's electrostatic energy at the nuclei, among each element's sites (eV; not core levels: no exchange, correlation or one-centre terms)
Lu 0.25, B 0.34, Sb 0.41, O 1.13

Wall time and hardware
Rough PBE steps, only to start the orbitals (for the charges), in VASP at 600 eV, 40 atoms of S75 (P1), 14 k-points, 196 bands: 592 s on 16 CPU cores (Intel(R) Xeon(R) Processor @ 2.80GHz)
r²SCAN+rVV10, self-consistent (for the charges), in VASP at 600 eV, 40 atoms of S75 (P1), 14 k-points, 196 bands: 966 s on 16 CPU cores (Intel(R) Xeon(R) Processor @ 2.80GHz)
r²SCAN+rVV10, ELF of converged orbitals (for the charges), in VASP at 600 eV, 40 atoms of S75 (P1), 14 k-points, 196 bands: 15 s on 16 CPU cores (Intel(R) Xeon(R) Processor @ 2.80GHz)
Rough PBE steps, only to start the orbitals (for the charges' error bars), in VASP at 500 eV, 40 atoms of S75 (P1), 8 k-points, 195 bands: 161 s on 16 CPU cores (AMD EPYC)
r²SCAN, self-consistent (for the charges' error bars), in VASP at 500 eV, 40 atoms of S75 (P1), 8 k-points, 195 bands: 242 s on 16 CPU cores (AMD EPYC)
HSE06, self-consistent from converged r²SCAN orbitals (for the charges' error bars), in VASP at 500 eV, 40 atoms of S75 (P1), 8 k-points, 180 bands: 6052 s on 16 CPU cores (AMD EPYC)
Bader basins in critic2, 40 atoms of S75 (P1), grid 144×144×144: 10.1 s with 16 CPU threads (Intel(R) Xeon(R) Processor @ 2.80GHz)
Hirshfeld charges in critic2, 40 atoms of S75 (P1), grid 144×144×144: 35.0 s with 16 CPU threads (Intel(R) Xeon(R) Processor @ 2.80GHz)
